# Excerpts of the magnetic runs: DyZnBi2Cl11 (part 1 of 3)

The nominal charges in DyZnBi2Cl11 are Dy +3, Zn +2, Bi +3 and Cl -1.

Starting structure, polymorph F1 (state F1-1), as r²SCAN+rVV10 relaxed it
atoms  volume (Å³ an atom)
60     25.995

Our DFT code, linear response in r²SCAN+U, polymorph F1, in a first state, with U in = Dy 4.0 eV, cell repeated 1×1×1
Crystal: 60 atoms, lattice volume = 1559.713 Å³
The response gave no U.

Mean energy of the shell's filled levels (eV), polymorph F1, and the U at which r²SCAN+U meets HSE06: U in + (HSE06 − at U in) / (at U in + 1 − at U in)
element  measured from                       HSE06   at U in  at U in + 1  U (eV)
Dy       the mean of the filled Cl p levels  -3.243  -3.477   -4.045       3.59

Our DFT code, linear response in r²SCAN+U, polymorph F1, in the lowest state of the search below, with U in = Dy 3.59 eV, cell repeated 1×1×1
Crystal: 60 atoms, lattice volume = 1559.713 Å³
Dy (atom 48 and its equivalents): n₀ = 9.0183, χ₀ = -0.0260 eV⁻¹, χ = -0.0254 eV⁻¹, U = 0.886 eV
Dy (atom 49 and its equivalents): n₀ = 9.0185, χ₀ = -0.0260 eV⁻¹, χ = -0.0254 eV⁻¹, U = 0.887 eV
Dy (atom 50 and its equivalents): n₀ = 9.0184, χ₀ = -0.0260 eV⁻¹, χ = -0.0255 eV⁻¹, U = 0.886 eV
Dy (atom 51 and its equivalents): n₀ = 9.0180, χ₀ = -0.0261 eV⁻¹, χ = -0.0255 eV⁻¹, U = 0.889 eV

Mean energy of the shell's filled levels (eV), polymorph F1, and the U at which r²SCAN+U meets HSE06: U in + (HSE06 − at U in) / (at U in + 1 − at U in)
element  measured from                       HSE06   at U in  at U in + 1  U (eV)
Dy       the mean of the filled Cl p levels  -3.238  -3.253   -3.798       3.56

U by element, polymorph F1. The U used comes from the state before the last search, as the mean over that element's sites, and the last column is how far it moves when recalculated in that search's lowest state
element  U used (eV)  from              change (eV)
Dy       3.59         matched to HSE06  -0.03

Occupation-matrix control in r²SCAN+U, polymorph F1, Dy with 9 electrons: 37 of 37 starts converged (its two orbital bases give 37 distinct high-spin fillings), and the lowest 10 are listed.
  
start                                                                 above lowest (eV an ion)  gap (eV)  moments (μB)
↑ x3 y3 z3 x(y2-z2) y(z2-x2) z(x2-y2) xyz, ↓ y(z2-x2) xyz             0.0000                    2.78      Dy |m| 4.99 to 4.99
↑ z3 xz2 yz2 z(x2-y2) xyz x(x2-3y2) y(3x2-y2), ↓ z3 xz2               0.0000                    2.78      Dy |m| 4.99 to 4.99
↑ z3 xz2 yz2 z(x2-y2) xyz x(x2-3y2) y(3x2-y2), ↓ z3 yz2               0.0000                    2.78      Dy |m| 4.99 to 4.99
↑ x3 y3 z3 x(y2-z2) y(z2-x2) z(x2-y2) xyz, ↓ x3 z(x2-y2)              0.0000                    2.78      Dy |m| 4.99 to 4.99
↑ x3 y3 z3 x(y2-z2) y(z2-x2) z(x2-y2) xyz, ↓ z(x2-y2) xyz             0.0157                    2.78      Dy |m| 4.99 to 4.99
↑ z3 xz2 yz2 z(x2-y2) xyz x(x2-3y2) y(3x2-y2), ↓ xz2 yz2              0.0175                    2.69      Dy |m| 4.99 to 4.99
↑ z3 xz2 yz2 z(x2-y2) xyz x(x2-3y2) y(3x2-y2), ↓ yz2 xyz              0.0209                    2.76      Dy |m| 4.99 to 4.99
↑ z3 xz2 yz2 z(x2-y2) xyz x(x2-3y2) y(3x2-y2), ↓ xz2 xyz              0.0210                    2.76      Dy |m| 4.99 to 4.99
↑ x3 y3 z3 x(y2-z2) y(z2-x2) z(x2-y2) xyz, ↓ x(y2-z2) y(z2-x2)        0.0335                    2.65      Dy |m| 4.99 to 5.00
↑ z3 xz2 yz2 z(x2-y2) xyz x(x2-3y2) y(3x2-y2), ↓ x(x2-3y2) y(3x2-y2)  0.0335                    2.67      Dy |m| 4.99 to 5.00

The routes to the ground state at that U, polymorph F1. Each is named for its start, which the run is free to leave. The fillings tried have the nominal charge's count of electrons, or one within an electron of it. Where none of them beat the state that the search began with, an element's lowest filling is that state's
route                          E (eV)         gap (eV)  moments (μB)
lowest of all                  -202830.75145  2.781     Dy +4.99,+4.99,+4.99,+4.99
each element's lowest filling  -202830.58052  2.626     Dy +5.00,+4.99,+4.99,+5.00
Our code's search              -202830.60911  2.653     Dy +4.99,+5.00,+4.99,+4.99
U-ramping                      not converged            none

Unlike fillings after relaxation of the cell and atoms in r²SCAN+U+D4, polymorph F1. The spin orders are calculated on filling 1
state      atoms  volume (Å³ an atom)  space group  E (eV)         gap (eV)  moments (μB)
filling 1  60     26.522               Pm           -202836.46789  2.755     Dy +4.99,+4.99,+4.99,+4.99
filling 2  60     26.517               P1           -202836.44484  2.759     Dy +4.99,+4.99,+4.99,+4.99

The primitive cell to which the supercells and wavevectors below refer, and its spins, polymorph F1
a =   3.8550   0.0010   0.0027  (Å; length 3.855)
b =  -0.0057  20.6068   0.1688  (Å; length 20.607)
c =  -0.0247  -6.5481  19.9787  (Å; length 21.024)
element  fractional position   moment (μB)
Dy       0.6015 0.8919 0.2895  +4.99
Dy       0.1019 0.7550 0.4007  +4.99
Dy       0.1012 0.2565 0.9065  +4.99
Dy       0.6012 0.1438 0.0416  +4.99

Collinear spin orders in r²SCAN+U, polymorph F1, with the occupation matrices held (which in tests changed such energies by up to about a third): the lowest 14 of 33, each against parallel spins in its own supercell (rows of the matrix on the primitive cell)
supercell    spins     above parallel (meV a primitive cell)  gap (eV)
100/020/001  uuuudddd  -0.022                                 2.75
100/011/002  uududdud  -0.021                                 2.76
100/010/001  uudd      -0.021                                 2.76
100/010/002  uuuddddu  -0.021                                 2.76
100/010/002  uuududdu  0.101                                  2.75
100/010/001  uuud      0.192                                  2.76
100/010/002  ududdudu  0.199                                  2.76
100/010/001  uddd      0.201                                  2.76
100/010/001  uudu      0.214                                  2.76
100/010/001  uduu      0.222                                  2.76
101/010/002  uudddudu  0.275                                  2.77
101/010/002  uuududdd  0.276                                  2.76
101/011/002  uuududdd  0.276                                  2.76
101/011/002  uuddudud  0.276                                  2.76

The order that is called the lowest from here on, polymorph F1
uudd in 100/010/001
It lies 0.001 meV a primitive cell above uuuudddd in 100/020/001, and is taken because a near-tie goes to the earlier supercell in a fixed list, and to parallel spins.

Heisenberg fit, E = −Σ J s·s′ over pairs of unit spins within 13.0 Å, polymorph F1: 33 orders, rms energy 0.305 meV, rms miss of an order that is left out 0.003 meV
pair   distance (Å)  pairs a cell  J (meV)         error (meV)
Dy–Dy  3.85–3.86     4             0.019           0.001
Dy–Dy  4.60–4.60     4             0.054           0.009
Dy–Dy  7.13–7.14     4             not determined
Dy–Dy  7.71–7.71     4             not determined
Dy–Dy  8.40–8.40     1             not determined
Dy–Dy  9.24–9.24     2             -0.001          0.000
Dy–Dy  10.50–10.51   4             not determined
Dy–Dy  11.40–11.40   2             not determined
Dy–Dy  11.56–11.57   4             not determined
Dy–Dy  12.19–12.19   1             -0.000          0.001
Dy–Dy  12.38–12.38   1             -0.000          0.001
Dy–Dy  12.71–12.72   6             0.000           0.000
Dy–Dy  12.79–12.79   2             0.000           0.000
Dy–Dy  12.96–12.96   2             -0.000          0.000

Our DFT code, HSE06, polymorph F1, the lowest order, run in supercell 100/010/002
Crystal: 120 atoms, lattice volume = 3182.680 Å³
Magnetization: 0.0000 μB (556.0000 up, 556.0000 down)
Absolute magnetization: 40.5076 μB (∫|ρ↑−ρ↓|, with the PAW one-centre terms)
E sigma→0 (E₀):  -405024.174668 eV

Our DFT code, HSE06, polymorph F1, a rival (uuuddddu in 100/010/002), run in supercell 100/010/002
Crystal: 120 atoms, lattice volume = 3182.680 Å³
Magnetization: 0.0000 μB (556.0000 up, 556.0000 down)
Absolute magnetization: 40.5076 μB (∫|ρ↑−ρ↓|, with the PAW one-centre terms)
E sigma→0 (E₀):  -405024.174666 eV

That rival above the lowest order, polymorph F1. It is the closest among the orders that fit one supercell with the lowest, kept their moments before the hybrid and differ from it in the fitted pairs' alignments. The hybrid's difference is rounded to a hundredth of a meV
functional  meV a primitive cell
r²SCAN+U    0.000
HSE06       0.000
other orders that lie below that rival in r²SCAN+U and weren't run in HSE06: 2, the nearest within 0.000 meV of the lowest

Classical Monte Carlo on the fitted couplings, without anisotropy, polymorph F1. Those that aren't determined keep the damped fit's own values. The order parameter m is the root of the spins' share in their strongest wavevector, and the other columns are the largest cell's. χ is from the net moment's mean square with nothing subtracted, so in a cell with a net moment it grows with the cell
T (K)   m, 224 spins  m, 1280 spins  m, 4320 spins  C (k_B a spin)  χ (μB/T a spin)  net moment / saturation  wavevector
0.0213  0.756         0.741          0.676          1.10            100              0.009                    0 0.333 0
0.0283  0.859         0.598          0.668          1.06            97               0.010                    0 0.333 0
0.0376  0.748         0.613          0.525          1.06            107              0.012                    0 0.333 0
0.0498  0.695         0.581          0.454          0.94            92.6             0.013                    0 0.333 0
0.0661  0.687         0.423          0.411          1.12            93.1             0.015                    0 0.167 0
0.0878  0.614         0.421          0.313          1.13            100              0.017                    0 0.167 0.167
0.117   0.599         0.393          0.275          1.02            90.6             0.019                    0 0.167 0
0.155   0.568         0.332          0.217          1.23            104              0.024                    0 0 0.167

Peaks in that Monte Carlo, polymorph F1
spins  peak of m's variance (K)  maximum of smoothed C (K)  its height (k_B a spin)
224    0.03                      0.166                      1.23
1280   0.03                      0.236                      1.17
4320   0.07                      0.22                       1.26
peak of m's variance for 8 sets of couplings drawn from the fit's errors, each cooled through half as many temperatures, 224 spins (K): 0.12, 0.1, 0.08, 0.13, 0.14, 0.12, 0.1, 0.17
their standard deviation (K): 0.03
m at the lowest temperature (0.0121 K), from the smallest cell to the largest: 0.766, 0.689, 0.696
the largest cell's strongest wavevector at the 25 temperatures below the peak: 0 0.333 0 at 22; 0 0.167 0 at 2; 0 0 0 at 1
its highest m there: 0.704

The lowest order after its own relaxation in r²SCAN+U+D4, polymorph F1
state         atoms  volume (Å³ an atom)  space group  E (eV)        gap (eV)  moments (μB)
lowest order  60     26.522               Pm           -202836.4679  2.757     Dy +4.99,+4.99,-4.99,-4.99



Our DFT code, the run with spin–orbit coupling, polymorph F1. Fully relativistic potentials give this energy a zero of its own.
  R²SCAN+U gives a shell that isn't half full too little orbital moment, in an f shell by several times, so its orbital and total
  moments here are unreliable
Magnetization: |M| = 0.0033 μB,  M = (-0.0012, -0.0001, -0.0030) μB
E sigma→0 (E₀):  -202452.015333 eV
--- Hubbard shell moments (per corrected site; Tr N in electrons; μ in μ_B) ---
  shell 0 (Dy): Tr N=9.0135  μ_S=(+4.8761, -0.0028, +0.0001)  μ_L=(+0.8081, -0.0608, +0.0025)  μ=(+5.6843, -0.0636, +0.0026)
  shell 1 (Dy): Tr N=9.0128  μ_S=(+4.8764, +0.0027, -0.0029)  μ_L=(+0.7658, +0.0468, -0.0537)  μ=(+5.6422, +0.0496, -0.0567)
  shell 2 (Dy): Tr N=9.0172  μ_S=(-4.8726, +0.0000, +0.0000)  μ_L=(-0.7957, -0.0001, +0.0003)  μ=(-5.6682, -0.0001, +0.0003)
  shell 3 (Dy): Tr N=9.0078  μ_S=(-4.8822, -0.0000, -0.0001)  μ_L=(-0.8649, -0.0009, -0.0009)  μ=(-5.7471, -0.0009, -0.0010)

Our DFT code, high-frequency dielectric response in HSE06, polymorph F1
The run left the spins that it started with, so it sets no share of exact exchange, and the final method is HSE06+D4.

On the structure relaxed in HSE06+D4, polymorph F1 (60 atoms, P1, 26.073 Å³ an atom). The gaps are between the points of a coarse k-mesh, and so are upper limits
method and order          E (eV)         gap (eV)  net moment (μB)  moments (μB)
HSE06+D4, lowest order    -202525.44444  4.099     0.0              Dy +4.98,+4.98,-4.99,-4.98
HSE06+D4, parallel spins  -202525.44443  4.097     20.0             Dy +4.98,+4.98,+4.99,+4.98
the first row lies over a tenth of an eV below that relaxation's last step on the same k-mesh, so the structure was relaxed in an excited state, with one Dy at a lower spin, which the relaxation's moments below still show

The lowest order's own cell after that relaxation, and its moments over 0.3 μB, polymorph F1
a =   3.8568   0.0015   0.0031  (Å; length 3.857)
b =  -0.0026  20.4020   0.1267  (Å; length 20.402)
c =  -0.0234  -6.5227  19.8410  (Å; length 20.886)
element  fractional position   moment (μB)
Dy       0.6025 0.8922 0.2900  +3.00
Dy       0.1016 0.7545 0.4008  +4.98
Dy       0.1013 0.2573 0.9065  -4.99
Dy       0.6013 0.1442 0.0420  -4.99

Starting structure, polymorph S774, as r²SCAN+rVV10 relaxed it
atoms  volume (Å³ an atom)
15     27.342

Our DFT code, linear response in r²SCAN+U, polymorph S774, in a first state, with U in = Dy 4.0 eV, cell repeated 2×1×1
Crystal: 30 atoms, lattice volume = 820.249 Å³
Dy (atom 12 and its equivalents): n₀ = 9.0206, χ₀ = -0.0258 eV⁻¹, χ = -0.0252 eV⁻¹, U = 0.923 eV

Mean energy of the shell's filled levels (eV), polymorph S774, and the U at which r²SCAN+U meets HSE06: U in + (HSE06 − at U in) / (at U in + 1 − at U in)
element  measured from                       HSE06   at U in  at U in + 1  U (eV)
Dy       the mean of the filled Cl p levels  -3.222  -3.409   -3.992       3.68

Our DFT code, linear response in r²SCAN+U, polymorph S774, in the lowest state of the search below, with U in = Dy 3.68 eV, cell repeated 2×1×1
Crystal: 30 atoms, lattice volume = 820.249 Å³
Dy (atom 12 and its equivalents): n₀ = 9.0238, χ₀ = -0.0279 eV⁻¹, χ = -0.0271 eV⁻¹, U = 1.063 eV

Mean energy of the shell's filled levels (eV), polymorph S774, and the U at which r²SCAN+U meets HSE06: U in + (HSE06 − at U in) / (at U in + 1 − at U in)
element  measured from                       HSE06   at U in  at U in + 1  U (eV)
Dy       the mean of the filled Cl p levels  -3.221  -3.219   -3.807       3.68

U by element, polymorph S774. The U used comes from the state before the last search, as the mean over that element's sites, and the last column is how far it moves when recalculated in that search's lowest state
element  U used (eV)  from              change (eV)
Dy       3.68         matched to HSE06  0.0

Occupation-matrix control in r²SCAN+U, polymorph S774, Dy with 9 electrons: 37 of 37 starts converged (its two orbital bases give 37 distinct high-spin fillings), and the lowest 10 are listed.
  
start                                                                 above lowest (eV an ion)  gap (eV)  moments (μB)
↑ x3 y3 z3 x(y2-z2) y(z2-x2) z(x2-y2) xyz, ↓ z(x2-y2) xyz             0.0000                    3.15      Dy +4.98
↑ x3 y3 z3 x(y2-z2) y(z2-x2) z(x2-y2) xyz, ↓ y3 y(z2-x2)              0.0032                    3.09      Dy +4.98
↑ x3 y3 z3 x(y2-z2) y(z2-x2) z(x2-y2) xyz, ↓ x3 x(y2-z2)              0.0033                    3.08      Dy +4.98
↑ z3 xz2 yz2 z(x2-y2) xyz x(x2-3y2) y(3x2-y2), ↓ x(x2-3y2) y(3x2-y2)  0.0033                    3.08      Dy +4.98
↑ x3 y3 z3 x(y2-z2) y(z2-x2) z(x2-y2) xyz, ↓ x(y2-z2) y(z2-x2)        0.0090                    3.03      Dy +4.98
↑ z3 xz2 yz2 z(x2-y2) xyz x(x2-3y2) y(3x2-y2), ↓ z(x2-y2) y(3x2-y2)   0.0138                    3.05      Dy +4.98
↑ x3 y3 z3 x(y2-z2) y(z2-x2) z(x2-y2) xyz, ↓ y(z2-x2) z(x2-y2)        0.0139                    3.05      Dy +4.98
↑ z3 xz2 yz2 z(x2-y2) xyz x(x2-3y2) y(3x2-y2), ↓ z(x2-y2) x(x2-3y2)   0.0139                    3.05      Dy +4.98
↑ x3 y3 z3 x(y2-z2) y(z2-x2) z(x2-y2) xyz, ↓ x(y2-z2) z(x2-y2)        0.0140                    3.05      Dy +4.98
↑ z3 xz2 yz2 z(x2-y2) xyz x(x2-3y2) y(3x2-y2), ↓ yz2 z(x2-y2)         0.0140                    3.05      Dy +4.98

The routes to the ground state at that U, polymorph S774. Each is named for its start, which the run is free to leave. The fillings tried have the nominal charge's count of electrons, or one within an electron of it. Where none of them beat the state that the search began with, an element's lowest filling is that state's
route                          E (eV)         gap (eV)  moments (μB)
lowest of all                  -50707.59787   3.147     Dy +4.98
each element's lowest filling  -50707.59787   3.148     Dy +4.98
Our code's search              -50707.59454   3.082     Dy +4.98
U-ramping                      not converged            none

Unlike fillings after relaxation of the cell and atoms in r²SCAN+U+D4, polymorph S774. The spin orders are calculated on filling 1
state      atoms  volume (Å³ an atom)  space group  E (eV)        gap (eV)  moments (μB)
filling 1  15     28.107               Cm           -50708.97374  3.006     Dy +4.98
filling 2  15     28.117               Cm           -50708.97048  2.962     Dy +4.98

The primitive cell to which the supercells and wavevectors below refer, and its spins, polymorph S774
a =   3.9145   0.0056  -0.0246  (Å; length 3.915)
b =  -0.0039   8.8192   0.0509  (Å; length 8.819)
c =   2.0372  -1.5076  12.1911  (Å; length 12.452)
element  fractional position   moment (μB)
Dy       0.7216 0.8627 0.2918  +4.98

Collinear spin orders in r²SCAN+U, polymorph S774, with the occupation matrices held (which in tests changed such energies by up to about a third): the lowest 14 of 18, each against parallel spins in its own supercell (rows of the matrix on the primitive cell)
supercell    spins  above parallel (meV a primitive cell)  gap (eV)
101/011/002  ud     -0.570                                 3.08
102/011/004  uudd   -0.564                                 3.06
101/010/002  ud     -0.559                                 3.05
102/011/003  uud    -0.381                                 3.06
101/011/003  uud    -0.379                                 3.04
101/010/003  uud    -0.373                                 3.03
102/010/003  uud    -0.373                                 3.03
103/012/004  uudd   -0.290                                 3.03
101/012/004  uudd   -0.290                                 3.03
101/011/004  uudd   -0.284                                 3.04
101/010/004  uudd   -0.278                                 3.03
103/010/004  uudd   -0.278                                 3.03
100/020/001  ud     -0.011                                 3.02
100/012/004  uudd   -0.011                                 3.02

The order that is called the lowest from here on, polymorph S774
ud in 101/011/002

Heisenberg fit, E = −Σ J s·s′ over pairs of unit spins within 13.0 Å, polymorph S774: 18 orders, rms energy 0.327 meV, rms miss of an order that is left out 0.001 meV
pair   distance (Å)  pairs a cell  J (meV)  error (meV)
Dy–Dy  3.91–3.91     1             -0.280   0.000
Dy–Dy  7.83–7.83     1             0.001    0.000
Dy–Dy  8.82–8.82     1             -0.006   0.000
Dy–Dy  9.65–9.65     2             -0.000   0.000
Dy–Dy  11.74–11.74   1             0.001    0.000
Dy–Dy  11.79–11.80   2             -0.000   0.000
Dy–Dy  12.45–12.45   2             0.000    0.000

Our DFT code, HSE06, polymorph S774, the lowest order, run in supercell 101/011/002
Crystal: 30 atoms, lattice volume = 843.214 Å³
Magnetization: 0.0000 μB (139.0000 up, 139.0000 down)
Absolute magnetization: 10.0872 μB (∫|ρ↑−ρ↓|, with the PAW one-centre terms)
E sigma→0 (E₀):  -101256.131985 eV

Our DFT code, HSE06, polymorph S774, a rival (uu in 101/011/002), run in supercell 101/011/002
Crystal: 30 atoms, lattice volume = 843.214 Å³
Magnetization: 10.0000 μB (144.0000 up, 134.0000 down)
Absolute magnetization: 10.0914 μB (∫|ρ↑−ρ↓|, with the PAW one-centre terms)
E sigma→0 (E₀):  -101256.130898 eV

That rival above the lowest order, polymorph S774. It is the closest among the orders that fit one supercell with the lowest, kept their moments before the hybrid and differ from it in the fitted pairs' alignments. The hybrid's difference is rounded to a hundredth of a meV
functional  meV a primitive cell
r²SCAN+U    0.570
HSE06       0.540
other orders that lie below that rival in r²SCAN+U and weren't run in HSE06: 16, the nearest within 0.005 meV of the lowest

Classical Monte Carlo on the fitted couplings, without anisotropy, polymorph S774. The order parameter m is the root of the spins' share in their strongest wavevector, and the other columns are the largest cell's. χ is from the net moment's mean square with nothing subtracted, so in a cell with a net moment it grows with the cell
T (K)   m, 336 spins  m, 1200 spins  m, 4200 spins  C (k_B a spin)  χ (μB/T a spin)  net moment / saturation  wavevector
0.0782  0.671         0.531          0.550          1.04            0.893            0.002                    0.5 0.5 0.2
0.104   0.622         0.602          0.567          0.95            0.9              0.002                    0.5 0.5 0.3
0.138   0.656         0.577          0.443          0.94            0.855            0.002                    0.5 0.5 0.3
0.183   0.615         0.567          0.480          0.99            0.825            0.002                    0.5 0.5 0.2
0.243   0.558         0.495          0.396          1.00            0.845            0.003                    0.5 0.5 0.4
0.322   0.488         0.413          0.286          1.03            0.873            0.003                    0.5 0.5 0.3
0.427   0.411         0.305          0.209          1.14            0.776            0.003                    0.5 0.5 0.3
0.567   0.369         0.244          0.152          1.20            0.964            0.004                    0.5 0.5 0.3

Peaks in that Monte Carlo, polymorph S774
spins  peak of m's variance (K)  maximum of smoothed C (K)  its height (k_B a spin)
336    0.09                      0.753                      1.13
1200   0.26                      0.159                      1.22
4200   0.26                      0.398                      1.16
peak of m's variance for 8 sets of couplings drawn from the fit's errors, each cooled through half as many temperatures, 336 spins (K): 0.14, 0.25, 0.25, 0.25, 0.25, 0.25, 0.25, 0.25
their standard deviation (K): 0.04
m at the lowest temperature (0.0444 K), from the smallest cell to the largest: 0.719, 0.611, 0.589
the largest cell's strongest wavevector at the 25 temperatures below the peak: 0.5 0.5 0.2 at 15; 0.5 0.5 0.3 at 8; 0.5 0.5 0.1 at 1; 0.5 0.5 0.4 at 1
its highest m there: 0.624, too low to establish an order with one wavevector

The lowest order after its own relaxation in r²SCAN+U+D4, polymorph S774. A supercell has its own k-mesh, so this energy doesn't compare with the primitive cell's
state         atoms  volume (Å³ an atom)  space group  E (eV)         gap (eV)  moments (μB)
lowest order  30     28.103               Cm           -101417.95286  3.137     Dy +4.98,-4.98



Our DFT code, the run with spin–orbit coupling, polymorph S774. Fully relativistic potentials give this energy a zero of its own.
  R²SCAN+U gives a shell that isn't half full too little orbital moment, in an f shell by several times, so its orbital and total
  moments here are unreliable
Magnetization: |M| = 0.0000 μB,  M = (-0.0000, +0.0000, +0.0000) μB
E sigma→0 (E₀):  -101225.184024 eV
--- Hubbard shell moments (per corrected site; Tr N in electrons; μ in μ_B) ---
  shell 0 (Dy): Tr N=9.0092  μ_S=(+4.8777, +0.0001, -0.0006)  μ_L=(+1.3776, +0.0011, -0.0072)  μ=(+6.2552, +0.0012, -0.0078)
  shell 1 (Dy): Tr N=9.0092  μ_S=(-4.8777, -0.0001, +0.0006)  μ_L=(-1.3776, -0.0011, +0.0072)  μ=(-6.2552, -0.0012, +0.0078)

Our DFT code, high-frequency dielectric tensor by linear response in HSE06, polymorph S774, and the hybrid's share of exact exchange
  3.895   -0.002   -0.021
 -0.002    3.655    0.006
 -0.021    0.006    2.802
3 / trace = 3 / 10.353 = 0.29
Our DFT code warned that the k-mesh looks too coarse for this response.

On the structure relaxed in r2SCAN+EpsX+D4, polymorph S774 (30 atoms, Cm, 27.982 Å³ an atom). The gaps are between the points of a coarse k-mesh, and so are upper limits
method and order                E (eV)         gap (eV)  net moment (μB)  moments (μB)
r2SCAN+EpsX+D4, lowest order    -101392.26967  5.476     0.0              Dy +5.00,-5.00
r2SCAN+EpsX+D4, parallel spins  -101392.26882  5.476     10.0             Dy +5.00,+5.00
HSE06+D4, lowest order          -101262.45178  4.226     0.0              Dy +4.98,-4.98

The lowest order's own cell after that relaxation, and its moments over 0.3 μB, polymorph S774
a =   7.8578   0.0109  -0.0532  (Å; length 7.858)
b =   3.9333  -8.8262  -0.0572  (Å; length 9.663)
c =   1.8909   1.5427 -12.1040  (Å; length 12.348)
element  fractional position   moment (μB)
Dy       0.9376 0.1386 0.7092  +5.00
Dy       0.4376 0.1386 0.7092  -5.00

Starting structure, polymorph F2 (state F2-1), as r²SCAN+rVV10 relaxed it
atoms  volume (Å³ an atom)
60     26.104

Our DFT code, linear response in r²SCAN+U, polymorph F2, in a first state, with U in = Dy 4.0 eV, cell repeated 1×1×1
Crystal: 60 atoms, lattice volume = 1566.264 Å³
Dy (atom 48 and its equivalents): n₀ = 9.0143, χ₀ = -0.0235 eV⁻¹, χ = -0.0231 eV⁻¹, U = 0.720 eV
Dy (atom 49 and its equivalents): n₀ = 9.0153, χ₀ = -0.0235 eV⁻¹, χ = -0.0231 eV⁻¹, U = 0.709 eV
Dy (atom 50 and its equivalents): n₀ = 9.0153, χ₀ = -0.0235 eV⁻¹, χ = -0.0231 eV⁻¹, U = 0.708 eV
Dy (atom 51 and its equivalents): n₀ = 9.0143, χ₀ = -0.0235 eV⁻¹, χ = -0.0231 eV⁻¹, U = 0.720 eV

Mean energy of the shell's filled levels (eV), polymorph F2, and the U at which r²SCAN+U meets HSE06: U in + (HSE06 − at U in) / (at U in + 1 − at U in)
element  measured from                       HSE06   at U in  at U in + 1  U (eV)
Dy       the mean of the filled Cl p levels  -3.258  -3.473   -4.049       3.63

Our DFT code, linear response in r²SCAN+U, polymorph F2, in the lowest state of the search below, with U in = Dy 3.63 eV, cell repeated 1×1×1
Crystal: 60 atoms, lattice volume = 1566.264 Å³
Dy (atom 48 and its equivalents): n₀ = 9.0177, χ₀ = -0.0259 eV⁻¹, χ = -0.0253 eV⁻¹, U = 0.872 eV
Dy (atom 49 and its equivalents): n₀ = 9.0187, χ₀ = -0.0258 eV⁻¹, χ = -0.0253 eV⁻¹, U = 0.863 eV
Dy (atom 50 and its equivalents): n₀ = 9.0187, χ₀ = -0.0258 eV⁻¹, χ = -0.0252 eV⁻¹, U = 0.863 eV
Dy (atom 51 and its equivalents): n₀ = 9.0177, χ₀ = -0.0259 eV⁻¹, χ = -0.0253 eV⁻¹, U = 0.872 eV

Mean energy of the shell's filled levels (eV), polymorph F2, and the U at which r²SCAN+U meets HSE06: U in + (HSE06 − at U in) / (at U in + 1 − at U in)
element  measured from                       HSE06   at U in  at U in + 1  U (eV)
Dy       the mean of the filled Cl p levels  -3.258  -3.254   -3.837       3.64

U by element, polymorph F2. The U used comes from the state before the last search, as the mean over that element's sites, and the last column is how far it moves when recalculated in that search's lowest state
element  U used (eV)  from              change (eV)
Dy       3.63         matched to HSE06  0.01

Occupation-matrix control in r²SCAN+U, polymorph F2, Dy with 9 electrons: 37 of 37 starts converged (its two orbital bases give 37 distinct high-spin fillings), and the lowest 10 are listed.
  
start                                                                 above lowest (eV an ion)  gap (eV)  moments (μB)
↑ x3 y3 z3 x(y2-z2) y(z2-x2) z(x2-y2) xyz, ↓ x(y2-z2) xyz             0.0000                    2.77      Dy |m| 4.99 to 4.99
↑ x3 y3 z3 x(y2-z2) y(z2-x2) z(x2-y2) xyz, ↓ y(z2-x2) xyz             0.0000                    2.77      Dy |m| 4.99 to 4.99
↑ z3 xz2 yz2 z(x2-y2) xyz x(x2-3y2) y(3x2-y2), ↓ x(x2-3y2) y(3x2-y2)  0.0000                    2.77      Dy |m| 4.99 to 4.99
↑ z3 xz2 yz2 z(x2-y2) xyz x(x2-3y2) y(3x2-y2), ↓ xz2 y(3x2-y2)        0.0074                    2.71      Dy |m| 4.99 to 4.99
↑ z3 xz2 yz2 z(x2-y2) xyz x(x2-3y2) y(3x2-y2), ↓ xz2 yz2              0.0079                    2.71      Dy |m| 4.99 to 4.99
↑ z3 xz2 yz2 z(x2-y2) xyz x(x2-3y2) y(3x2-y2), ↓ yz2 x(x2-3y2)        0.0100                    2.71      Dy |m| 4.99 to 4.99
↑ x3 y3 z3 x(y2-z2) y(z2-x2) z(x2-y2) xyz, ↓ z3 z(x2-y2)              0.0126                    2.75      Dy |m| 4.99 to 4.99
↑ x3 y3 z3 x(y2-z2) y(z2-x2) z(x2-y2) xyz, ↓ x3 x(y2-z2)              0.0127                    2.75      Dy |m| 4.99 to 4.99
↑ x3 y3 z3 x(y2-z2) y(z2-x2) z(x2-y2) xyz, ↓ y3 y(z2-x2)              0.0243                    2.71      Dy |m| 4.99 to 4.99
↑ x3 y3 z3 x(y2-z2) y(z2-x2) z(x2-y2) xyz, ↓ x3 xyz                   0.0268                    2.74      Dy |m| 4.99 to 4.99

The routes to the ground state at that U, polymorph F2. Each is named for its start, which the run is free to leave. The fillings tried have the nominal charge's count of electrons, or one within an electron of it. Where none of them beat the state that the search began with, an element's lowest filling is that state's
route                          E (eV)         gap (eV)  moments (μB)
lowest of all                  -202830.59171  2.772     Dy +4.99,+4.99,+4.99,+4.99
each element's lowest filling  -202830.59143  2.766     Dy +4.99,+4.99,+4.99,+4.99
Our code's search              -202830.53333  2.709     Dy +4.99,+4.99,+4.99,+4.99
U-ramping                      not converged            none

Unlike fillings after relaxation of the cell and atoms in r²SCAN+U+D4, polymorph F2. The spin orders are calculated on filling 1
state      atoms  volume (Å³ an atom)  space group  E (eV)         gap (eV)  moments (μB)
filling 1  60     26.657               P2_1         -202836.31569  2.754     Dy +4.99,+4.99,+4.99,+4.99
filling 2  60     26.662               P2_1         -202836.28524  2.686     Dy +4.99,+4.99,+4.99,+4.99

The same in HSE06+D4, polymorph F2
state      E (eV)         gap (eV)  moments (μB)
filling 1  -202525.18287  4.03      Dy +4.99,+4.99,+4.99,+4.99
filling 2  -202525.18286  4.037     Dy +4.99,+4.99,+4.99,+4.99

The primitive cell to which the supercells and wavevectors below refer, and its spins, polymorph F2
a =   3.8311   0.0060   0.0081  (Å; length 3.831)
b =  -0.0301  20.7848   0.3083  (Å; length 20.787)
c =  -0.0267  -6.9484  19.9831  (Å; length 21.157)
element  fractional position   moment (μB)
Dy       0.8415 0.3506 0.5058  +4.99
Dy       0.3422 0.2174 0.6204  +4.99
Dy       0.8420 0.0926 0.7432  +4.99
Dy       0.3411 0.9592 0.8576  +4.99

Collinear spin orders in r²SCAN+U, polymorph F2, with the occupation matrices held (which in tests changed such energies by up to about a third): the lowest 14 of 26, each against parallel spins in its own supercell (rows of the matrix on the primitive cell)
supercell    spins     above parallel (meV a primitive cell)  gap (eV)
100/011/002  uuuddddu  -0.003                                 2.75
100/011/002  uududdud  0.171                                  2.76
100/010/001  uudd      0.173                                  2.76
100/011/002  uuuuddud  0.187                                  2.75
100/010/001  uuud      0.201                                  2.76
101/010/002  uuuduudd  0.259                                  2.76
100/011/002  udddduuu  0.398                                  2.75
100/010/001  uddu      0.403                                  2.76
100/011/002  uuddduuu  0.406                                  2.75
100/011/002  uudududd  0.409                                  2.76
100/011/002  uudddudu  0.410                                  2.75
100/010/001  uudu      0.411                                  2.76
101/010/002  uudduddu  0.417                                  2.76
100/011/002  uuuududd  0.423                                  2.75

The order that is called the lowest from here on, polymorph F2
uuuu in 100/010/001
It lies 0.003 meV a primitive cell above uuuddddu in 100/011/002, and is taken because a near-tie goes to the earlier supercell in a fixed list, and to parallel spins.

Heisenberg fit, E = −Σ J s·s′ over pairs of unit spins within 13.5 Å, polymorph F2: 26 orders, rms energy 0.434 meV, rms miss of an order that is left out 0.006 meV
pair   distance (Å)  pairs a cell  J (meV)         error (meV)
Dy–Dy  3.83–3.83     4             0.032           0.001
Dy–Dy  4.62–4.63     6             0.054           0.009
Dy–Dy  7.12–7.13     6             not determined
Dy–Dy  7.66–7.66     4             not determined
Dy–Dy  8.42–8.42     2             not determined
Dy–Dy  9.25–9.25     4             -0.000          0.001
Dy–Dy  10.46–10.47   6             not determined
Dy–Dy  11.38–11.39   4             not determined
Dy–Dy  11.49–11.49   4             not determined
Dy–Dy  12.65–12.65   2             0.000           0.001
Dy–Dy  12.78–12.78   2             -0.001          0.001

Our DFT code, HSE06, polymorph F2, the lowest order, run in supercell 100/011/002
Crystal: 120 atoms, lattice volume = 3198.858 Å³
Magnetization: 40.0000 μB (576.0000 up, 536.0000 down)
Absolute magnetization: 40.4932 μB (∫|ρ↑−ρ↓|, with the PAW one-centre terms)
E sigma→0 (E₀):  -405023.740382 eV

Our DFT code, HSE06, polymorph F2, a rival (uuuddddu in 100/011/002), run in supercell 100/011/002
Crystal: 120 atoms, lattice volume = 3198.858 Å³
Magnetization: 0.0000 μB (556.0000 up, 556.0000 down)
Absolute magnetization: 40.4932 μB (∫|ρ↑−ρ↓|, with the PAW one-centre terms)
E sigma→0 (E₀):  -405023.740383 eV

That rival above the lowest order, polymorph F2. It is the closest among the orders that fit one supercell with the lowest, kept their moments before the hybrid and differ from it in the fitted pairs' alignments. The hybrid's difference is rounded to a hundredth of a meV
functional  meV a primitive cell
r²SCAN+U    -0.003
HSE06       -0.000

Classical Monte Carlo on the fitted couplings, without anisotropy, polymorph F2. Those that aren't determined keep the damped fit's own values. The order parameter m is the root of the spins' share in their strongest wavevector, and the other columns are the largest cell's. χ is from the net moment's mean square with nothing subtracted, so in a cell with a net moment it grows with the cell
T (K)   m, 224 spins  m, 1280 spins  m, 4320 spins  C (k_B a spin)  χ (μB/T a spin)  net moment / saturation  wavevector
0.0225  0.722         0.602          0.645          1.00            2.46e+05         0.479                    0 0 0.167
0.0298  0.764         0.776          0.577          1.14            7.97e+04         0.312                    0 0 0.167
0.0395  0.785         0.634          0.485          1.04            8.79e+04         0.379                    0 0 0.167
0.0525  0.705         0.550          0.388          1.03            4.01e+04         0.294                    0 0 0.167
0.0697  0.632         0.467          0.348          0.90            2.57e+04         0.266                    0 0 0.333
0.0924  0.635         0.509          0.340          1.09            2.15e+04         0.284                    0 0.167 0.833
0.123   0.611         0.428          0.293          0.94            4.16e+03         0.139                    0 0 0.5
0.163   0.573         0.388          0.263          1.16            3.12e+03         0.142                    0 0.167 0.5

Peaks in that Monte Carlo, polymorph F2
spins  peak of m's variance (K)  maximum of smoothed C (K)  its height (k_B a spin)
224    0.05                      0.505                      1.32
1280   0.05                      0.354                      1.18
4320   0.07                      0.308                      1.27
peak of m's variance for 8 sets of couplings drawn from the fit's errors, each cooled through half as many temperatures, 224 spins (K): 0.03, 0.1, 0.04, 0.05, 0.12, 0.06, 0.17, 0.06
their standard deviation (K): 0.05
m at the lowest temperature (0.0225 K), from the smallest cell to the largest: 0.722, 0.602, 0.645
the largest cell's strongest wavevector at the 17 temperatures below the peak: 0 0 0.167 at 14; 0 0 0.333 at 2; 0 0 0 at 1
its highest m there: 0.664, too low to establish an order with one wavevector

The lowest order after its own relaxation in r²SCAN+U+D4, polymorph F2
state         atoms  volume (Å³ an atom)  space group  E (eV)         gap (eV)  moments (μB)
lowest order  60     26.657               P2_1         -202836.31569  2.754     Dy +4.99,+4.99,+4.99,+4.99



Our DFT code, the run with spin–orbit coupling, polymorph F2. Fully relativistic potentials give this energy a zero of its own.
  R²SCAN+U gives a shell that isn't half full too little orbital moment, in an f shell by several times, so its orbital and total
  moments here are unreliable
Magnetization: |M| = 19.8112 μB,  M = (+19.8112, -0.0044, +0.0023) μB
E sigma→0 (E₀):  -202451.687180 eV
--- Hubbard shell moments (per corrected site; Tr N in electrons; μ in μ_B) ---
  shell 0 (Dy): Tr N=9.0176  μ_S=(+4.8704, -0.0000, +0.0000)  μ_L=(+0.6524, -0.0010, +0.0006)  μ=(+5.5228, -0.0010, +0.0006)
  shell 1 (Dy): Tr N=9.0110  μ_S=(+4.8766, -0.0004, -0.0007)  μ_L=(+0.4651, -0.0053, -0.0088)  μ=(+5.3418, -0.0057, -0.0095)
  shell 2 (Dy): Tr N=9.0126  μ_S=(+4.8760, -0.0006, +0.0005)  μ_L=(+0.7379, -0.0099, +0.0080)  μ=(+5.6139, -0.0105, +0.0085)
  shell 3 (Dy): Tr N=9.0116  μ_S=(+4.8770, -0.0032, +0.0026)  μ_L=(+0.7623, -0.0565, +0.0456)  μ=(+5.6392, -0.0597, +0.0481)

Our DFT code, high-frequency dielectric tensor by linear response in HSE06, polymorph F2, and the hybrid's share of exact exchange
  4.157    0.002    0.002
  0.002    3.494   -0.444
  0.002   -0.444    3.336
3 / trace = 3 / 10.988 = 0.273
Our DFT code warned that the k-mesh looks too coarse for this response.

On the structure relaxed in r2SCAN+EpsX+D4, polymorph F2 (60 atoms, P2_1, 26.613 Å³ an atom). The gaps are between the points of a coarse k-mesh, and so are upper limits
method and order              E (eV)         gap (eV)  net moment (μB)  moments (μB)
r2SCAN+EpsX+D4, lowest order  -202787.84326  5.425     20.0             Dy +5.00,+5.00,+5.00,+5.00
HSE06+D4, lowest order        -202525.17413  4.251     20.0             Dy +4.99,+4.99,+4.99,+4.99

The lowest order's own cell after that relaxation, and its moments over 0.3 μB, polymorph F2
a =   3.8737   0.0058   0.0076  (Å; length 3.874)
b =  -0.0313  20.6155   0.2033  (Å; length 20.617)
c =  -0.0290  -6.9918  19.9264  (Å; length 21.117)
element  fractional position   moment (μB)
Dy       0.8406 0.3499 0.5069  +5.00
Dy       0.3430 0.2164 0.6202  +5.00
Dy       0.8430 0.0934 0.7434  +5.00
Dy       0.3406 0.9599 0.8568  +5.00

Starting structure, polymorph S377, as r²SCAN+rVV10 relaxed it
atoms  volume (Å³ an atom)
60     26.863

Our DFT code, linear response in r²SCAN+U, polymorph S377, in a first state, with U in = Dy 4.0 eV, cell repeated 1×1×1
Crystal: 60 atoms, lattice volume = 1611.809 Å³
Dy (atom 48 and its equivalents): n₀ = 9.0142, χ₀ = -0.0236 eV⁻¹, χ = -0.0232 eV⁻¹, U = 0.718 eV
Dy (atom 49 and its equivalents): n₀ = 9.0127, χ₀ = -0.0235 eV⁻¹, χ = -0.0231 eV⁻¹, U = 0.785 eV
Dy (atom 50 and its equivalents): n₀ = 9.0142, χ₀ = -0.0235 eV⁻¹, χ = -0.0231 eV⁻¹, U = 0.740 eV
Dy (atom 51 and its equivalents): n₀ = 9.0141, χ₀ = -0.0234 eV⁻¹, χ = -0.0230 eV⁻¹, U = 0.737 eV

Mean energy of the shell's filled levels (eV), polymorph S377, and the U at which r²SCAN+U meets HSE06: U in + (HSE06 − at U in) / (at U in + 1 − at U in)
element  measured from                       HSE06   at U in  at U in + 1  U (eV)
Dy       the mean of the filled Cl p levels  -3.235  -3.432   -4.011       3.66

Our DFT code, linear response in r²SCAN+U, polymorph S377, in the lowest state of the search below, with U in = Dy 3.66 eV, cell repeated 1×1×1
Crystal: 60 atoms, lattice volume = 1611.809 Å³
Dy (atom 48 and its equivalents): n₀ = 9.0173, χ₀ = -0.0258 eV⁻¹, χ = -0.0252 eV⁻¹, U = 0.857 eV
Dy (atom 49 and its equivalents): n₀ = 9.0158, χ₀ = -0.0257 eV⁻¹, χ = -0.0251 eV⁻¹, U = 0.919 eV
Dy (atom 50 and its equivalents): n₀ = 9.0173, χ₀ = -0.0257 eV⁻¹, χ = -0.0251 eV⁻¹, U = 0.875 eV
Dy (atom 51 and its equivalents): n₀ = 9.0173, χ₀ = -0.0256 eV⁻¹, χ = -0.0250 eV⁻¹, U = 0.871 eV

Mean energy of the shell's filled levels (eV), polymorph S377, and the U at which r²SCAN+U meets HSE06: U in + (HSE06 − at U in) / (at U in + 1 − at U in)
element  measured from                       HSE06   at U in  at U in + 1  U (eV)
Dy       the mean of the filled Cl p levels  -3.235  -3.231   -3.814       3.67

U by element, polymorph S377. The U used comes from the state before the last search, as the mean over that element's sites, and the last column is how far it moves when recalculated in that search's lowest state
element  U used (eV)  from              change (eV)
Dy       3.66         matched to HSE06  0.01

Occupation-matrix control in r²SCAN+U, polymorph S377, Dy with 9 electrons: 37 of 37 starts converged (its two orbital bases give 37 distinct high-spin fillings), and the lowest 10 are listed. Heights are counted from the state that the search began with, which lies below them all.
  
start                                                                above lowest (eV an ion)  gap (eV)  moments (μB)
↑ z3 xz2 yz2 z(x2-y2) xyz x(x2-3y2) y(3x2-y2), ↓ xz2 yz2             0.0002                    2.96      Dy |m| 4.98 to 4.99
↑ x3 y3 z3 x(y2-z2) y(z2-x2) z(x2-y2) xyz, ↓ y(z2-x2) xyz            0.0019                    2.96      Dy |m| 4.98 to 4.99
↑ x3 y3 z3 x(y2-z2) y(z2-x2) z(x2-y2) xyz, ↓ x(y2-z2) y(z2-x2)       0.0187                    2.88      Dy |m| 4.99 to 4.99
↑ z3 xz2 yz2 z(x2-y2) xyz x(x2-3y2) y(3x2-y2), ↓ xz2 z(x2-y2)        0.0356                    2.83      Dy |m| 4.98 to 4.99
↑ z3 xz2 yz2 z(x2-y2) xyz x(x2-3y2) y(3x2-y2), ↓ z(x2-y2) x(x2-3y2)  0.0356                    2.84      Dy |m| 4.98 to 4.99
↑ x3 y3 z3 x(y2-z2) y(z2-x2) z(x2-y2) xyz, ↓ x(y2-z2) z(x2-y2)       0.0357                    2.84      Dy |m| 4.98 to 4.99
↑ z3 xz2 yz2 z(x2-y2) xyz x(x2-3y2) y(3x2-y2), ↓ yz2 z(x2-y2)        0.0394                    2.85      Dy |m| 4.99 to 4.99
↑ z3 xz2 yz2 z(x2-y2) xyz x(x2-3y2) y(3x2-y2), ↓ z(x2-y2) y(3x2-y2)  0.0395                    2.85      Dy |m| 4.99 to 4.99
↑ x3 y3 z3 x(y2-z2) y(z2-x2) z(x2-y2) xyz, ↓ y(z2-x2) z(x2-y2)       0.0396                    2.85      Dy |m| 4.99 to 4.99
↑ x3 y3 z3 x(y2-z2) y(z2-x2) z(x2-y2) xyz, ↓ z3 y(z2-x2)             0.0477                    2.88      Dy |m| 4.99 to 5.00

The routes to the ground state at that U, polymorph S377. Each is named for its start, which the run is free to leave. The fillings tried have the nominal charge's count of electrons, or one within an electron of it. Where none of them beat the state that the search began with, an element's lowest filling is that state's
route                          E (eV)         gap (eV)  moments (μB)
lowest of all                  -202830.39675  2.963     Dy +4.98,+4.99,+4.99,+4.99
each element's lowest filling  -202830.39626  2.955     Dy +4.98,+4.99,+4.99,+4.99
Our code's search              -202830.39619  2.97      Dy +4.98,+4.99,+4.99,-4.99
U-ramping                      not converged            none

Unlike fillings after relaxation of the cell and atoms in r²SCAN+U+D4, polymorph S377. The spin orders are calculated on filling 2
state      atoms  volume (Å³ an atom)  space group  E (eV)         gap (eV)  moments (μB)
filling 1  60     27.521               P1           -202835.88823  2.916     Dy +4.99,+4.99,+4.99,+4.99
filling 2  60     27.53                P1           -202835.88899  2.91      Dy +4.99,+4.99,+4.99,+4.99

The primitive cell to which the supercells and wavevectors below refer, and its spins, polymorph S377
a =   8.6595  -0.0217   0.1486  (Å; length 8.661)
b =   0.0704  13.8789  -0.0157  (Å; length 13.879)
c =   4.0274   0.0407  13.8130  (Å; length 14.388)
element  fractional position   moment (μB)
Dy       0.5097 0.5663 0.8963  +4.99
Dy       0.9867 0.4973 0.9416  +4.99
Dy       0.4795 0.5772 0.4051  +4.99
Dy       0.5191 0.0771 0.5943  +4.99

Collinear spin orders in r²SCAN+U, polymorph S377, with the occupation matrices held (which in tests changed such energies by up to about a third): the lowest 14 of 20, each against parallel spins in its own supercell (rows of the matrix on the primitive cell)
supercell    spins     above parallel (meV a primitive cell)  gap (eV)
100/010/001  uudu      -0.005                                 2.91
100/010/002  uuuudddd  -0.005                                 2.90
100/020/001  uududdud  -0.004                                 2.91
100/011/002  uuuudddd  -0.003                                 2.91
100/010/002  uuuddddu  -0.002                                 2.90
100/010/001  uudd      -0.002                                 2.91
100/010/002  uududdud  -0.001                                 2.90
100/010/001  uuud      0.001                                  2.91
100/010/002  uudddduu  0.002                                  2.90
100/010/002  udduduud  0.492                                  2.90
100/010/001  uddu      0.493                                  2.91
100/010/002  udduuddd  0.493                                  2.90
100/010/001  uddd      0.493                                  2.91
100/010/002  udduduuu  0.493                                  2.90

The order that is called the lowest from here on, polymorph S377
uuuu in 100/010/001
It lies 0.005 meV a primitive cell above uudu in 100/010/001, and is taken because a near-tie goes to the earlier supercell in a fixed list, and to parallel spins.

Heisenberg fit, E = −Σ J s·s′ over pairs of unit spins within 8.15 Å, polymorph S377: 20 orders, rms energy 0.367 meV, rms miss of an order that is left out 0.001 meV
pair   distance (Å)  pairs a cell  J (meV)  error (meV)
Dy–Dy  4.47–4.49     2             0.124    0.000
Dy–Dy  6.90–6.90     1             -0.001   0.000
Dy–Dy  7.15–7.15     1             -0.001   0.000
Dy–Dy  7.25–7.25     1             -0.001   0.000
Dy–Dy  7.49–7.51     2             -0.000   0.000
Dy–Dy  7.71–7.71     1             0.001    0.000
Dy–Dy  8.06–8.06     1             0.001    0.000

Our DFT code, HSE06, polymorph S377, the lowest order, run in supercell 100/010/001
Crystal: 60 atoms, lattice volume = 1651.812 Å³
Magnetization: 20.0000 μB (288.0000 up, 268.0000 down)
Absolute magnetization: 20.2692 μB (∫|ρ↑−ρ↓|, with the PAW one-centre terms)
E sigma→0 (E₀):  -202512.022973 eV

Our DFT code, HSE06, polymorph S377, a rival (uudu in 100/010/001), run in supercell 100/010/001
Crystal: 60 atoms, lattice volume = 1651.812 Å³
Magnetization: 10.0000 μB (283.0000 up, 273.0000 down)
Absolute magnetization: 20.2689 μB (∫|ρ↑−ρ↓|, with the PAW one-centre terms)
E sigma→0 (E₀):  -202512.022974 eV

That rival above the lowest order, polymorph S377. It is the closest among the orders that fit one supercell with the lowest, kept their moments before the hybrid and differ from it in the fitted pairs' alignments. The hybrid's difference is rounded to a hundredth of a meV
functional  meV a primitive cell
r²SCAN+U    -0.005
HSE06       -0.000

Classical Monte Carlo on the fitted couplings, without anisotropy, polymorph S377. The order parameter m is the root of the spins' share in their strongest wavevector, and the other columns are the largest cell's. χ is from the net moment's mean square with nothing subtracted, so in a cell with a net moment it grows with the cell
T (K)   m, 384 spins  m, 1440 spins  m, 3584 spins  C (k_B a spin)  χ (μB/T a spin)  net moment / saturation  wavevector
0.0194  0.387         0.251          0.205          0.57            2.56e+03         0.049                    0 0.125 0.875
0.0257  0.348         0.247          0.187          0.58            4.53e+03         0.074                    0 0 0.125
0.0341  0.347         0.247          0.185          0.57            1.65e+03         0.051                    0 0.375 0.875
0.0453  0.334         0.243          0.185          0.51            1.2e+03          0.049                    0 0.375 0.5
